# Ordering by a cluster expansion and Monte Carlo: Ba12Zr2Ti2Si3Ge3Pb2O36

DFT here is VASP in r²SCAN+rVV10.

## The cells

The lattice of Ba12Zr2Ti2Si3Ge3Pb2O36 (F3), in its primitive cell (Å, degrees and fractional coordinates), with the shared sites' fillings Si 0.25, Ti 0.167, Ge 0.25, Zr 0.167, Pb 0.167
P1; a 10.143, b 10.245, c 10.247, α 99.8, β 119.6, γ 100.4
Ba 0.201 0.618 0.528
Ba 0.630 0.866 0.615
Si/Ti/Ge/Zr/Pb 0.576 0.738 0.899
Si/Ti/Ge/Zr/Pb 0.005 0.005 0.989
O 0.390 0.618 0.373
O 0.460 0.858 0.781
O 0.051 0.624 0.194
O 0.814 0.881 0.958
O 0.555 0.627 0.700
O 0.629 0.866 0.108
Ba 0.880 0.624 0.861
Ba 0.290 0.865 0.941
Si/Ti/Ge/Zr/Pb 0.246 0.744 0.231
Si/Ti/Ge/Zr/Pb 0.673 0.985 0.306
O 0.042 0.626 0.692
O 0.141 0.869 0.117
O 0.631 0.393 0.567
O 0.718 0.869 0.400
O 0.229 0.622 0.033
O 0.295 0.881 0.468
Ba 0.550 0.614 0.197
Ba 0.970 0.875 0.284
Si/Ti/Ge/Zr/Pb 0.917 0.742 0.580
Si/Ti/Ge/Zr/Pb 0.365 0.989 0.673
O 0.721 0.620 0.027
O 0.851 0.107 0.354
O 0.394 0.621 0.866
O 0.062 0.847 0.568
O 0.716 0.626 0.513
O 0.951 0.865 0.766
Ba 0.725 0.126 0.042
Ba 0.134 0.376 0.117
Si/Ti/Ge/Zr/Pb 0.109 0.248 0.399
Si/Ti/Ge/Zr/Pb 0.493 0.507 0.488
O 0.891 0.120 0.877
O 0.856 0.584 0.323
O 0.555 0.103 0.717
O 0.309 0.376 0.460
O 0.064 0.129 0.201
O 0.131 0.383 0.648
Ba 0.385 0.114 0.371
Ba 0.805 0.366 0.441
Si/Ti/Ge/Zr/Pb 0.772 0.231 0.750
Si/Ti/Ge/Zr/Pb 0.172 0.485 0.824
O 0.506 0.011 0.228
O 0.631 0.350 0.671
O 0.216 0.108 0.023
O 0.961 0.368 0.801
O 0.718 0.124 0.555
O 0.805 0.368 0.987
Ba 0.047 0.111 0.687
Ba 0.455 0.360 0.786
Si/Ti/Ge/Zr/Pb 0.413 0.243 0.080
Si/Ti/Ge/Zr/Pb 0.843 0.511 0.145
O 0.196 0.140 0.517
O 0.313 0.356 0.954
O 0.989 0.354 0.311
O 0.590 0.288 0.122
O 0.351 0.086 0.824
O 0.447 0.361 0.265

The last line of VASP's OSZICAR on the fine mesh, in eV for the primitive cell
F3-1, 60 atoms: 1 F= -.96730508E+03 E0= -.96730508E+03  d E =-.986445E-93
F3-2, 60 atoms: 1 F= -.96723803E+03 E0= -.96723803E+03  d E =-.222020E-88
F3-6, 60 atoms: 1 F= -.96715403E+03 E0= -.96715403E+03  d E =-.113951-107
F3-24, 60 atoms: 1 F= -.96691042E+03 E0= -.96691042E+03  d E =-.565539E-50
O5, 60 atoms: 1 F= -.96569490E+03 E0= -.96569490E+03  d E =-.518655E-51
O6, 60 atoms: 1 F= -.96551686E+03 E0= -.96551686E+03  d E =-.210883E-34
O7, 60 atoms: 1 F= -.96542730E+03 E0= -.96542730E+03  d E =-.861636E-30
O8, 60 atoms: 1 F= -.96532042E+03 E0= -.96532042E+03  d E =-.712085-114
O9, 60 atoms: 1 F= -.96531042E+03 E0= -.96531042E+03  d E =-.817280E-38
O10, 60 atoms: 1 F= -.96510020E+03 E0= -.96510020E+03  d E =-.461037-104
O11, 60 atoms: 1 F= -.96483576E+03 E0= -.96483576E+03  d E =-.598383E-41
O12, 60 atoms: 1 F= -.96476462E+03 E0= -.96476462E+03  d E =-.660128E-55
O13, 60 atoms: 1 F= -.96475587E+03 E0= -.96475587E+03  d E =-.121256E-51

Orderings in DFT, in meV per atom from the lowest. Those without an earlier name are named O with their rank
| Ordering | Atoms | Space group | Volume (Å³/atom) | Gap in r²SCAN+rVV10 (eV) | DFT | Predicted with it left out |
| --- | --- | --- | --- | --- | --- | --- |
| F3-1 | 60 | P1 | 14.68 | 2.819 | 0.00 | 7.37 |
| F3-2 | 60 | P1 | 14.69 | 2.739 | 1.12 | 5.28 |
| F3-6 | 60 | P1 | 14.71 | 2.819 | 2.52 | 6.99 |
| F3-24 | 60 | P1 | 14.82 | 2.474 | 6.58 | 18.33 |
| O5 | 60 | P1 | 14.76 | 2.285 | 26.84 | 31.26 |
| O6 | 60 | P1 | 14.44 | 1.995 | 29.80 | 27.58 |
| O7 | 60 | P1 | 14.76 | 2.431 | 31.30 | 31.20 |
| O8 | 60 | P1 | 14.86 | 2.571 | 33.08 | 31.87 |
| O9 | 60 | P1 | 14.68 | 2.657 | 33.24 | 29.61 |
| O10 | 60 | P1 | 14.48 | 2.269 | 36.75 | 26.70 |
| O11 | 60 | P1 | 14.82 | 2.143 | 41.16 | 28.26 |
| O12 | 60 | P1 | 14.25 | 2.428 | 42.34 | 29.03 |
| O13 | 60 | P1 | 14.48 | 2.097 | 42.49 | 28.94 |

## The lowest new orderings as DFT relaxed them

O5: a 10.146, b 10.209, c 10.352, α 98.1, β 119.8, γ 99.7
Ba 0.201 0.615 0.543
Ba 0.621 0.869 0.610
Si 0.541 0.706 0.852
Si 0.976 0.979 0.918
O 0.322 0.610 0.340
O 0.511 0.854 0.818
O 0.078 0.704 0.178
O 0.878 0.897 0.978
O 0.555 0.635 0.703
O 0.623 0.902 0.175
Ba 0.884 0.639 0.879
Ba 0.313 0.884 0.961
Si 0.266 0.750 0.297
Ge 0.717 0.003 0.363
O 0.005 0.586 0.670
O 0.374 0.833 0.245
O 0.610 0.348 0.569
O 0.814 0.890 0.474
O 0.186 0.561 0.968
O 0.302 0.852 0.459
Ba 0.506 0.635 0.157
Ba 0.944 0.875 0.254
Zr 0.917 0.741 0.562
Ti 0.328 0.995 0.649
O 0.688 0.687 0.006
O 0.882 0.126 0.387
O 0.383 0.620 0.841
O 0.148 0.862 0.630
O 0.688 0.630 0.504
O 0.964 0.857 0.781
Ba 0.702 0.083 0.030
Ba 0.119 0.343 0.089
Zr 0.088 0.249 0.412
Pb 0.487 0.502 0.480
O 0.875 0.081 0.820
O 0.887 0.648 0.365
O 0.548 0.097 0.681
O 0.304 0.381 0.488
O 0.051 0.144 0.225
O 0.134 0.370 0.651
Ba 0.365 0.102 0.342
Ba 0.775 0.353 0.432
Ti 0.746 0.221 0.755
Ge 0.094 0.467 0.778
O 0.510 0.138 0.164
O 0.668 0.385 0.733
O 0.161 0.060 0.025
O 0.933 0.333 0.752
O 0.666 0.092 0.480
O 0.807 0.284 0.948
Ba 0.066 0.116 0.708
Ba 0.441 0.359 0.795
Ge 0.445 0.278 0.107
Pb 0.841 0.500 0.151
O 0.218 0.106 0.539
O 0.285 0.308 0.952
O 0.972 0.387 0.325
O 0.607 0.395 0.123
O 0.390 0.091 0.835
O 0.433 0.357 0.269
Energy 26.84 meV per atom.

O6: a 10.224, b 10.163, c 10.142, α 101.9, β 118.6, γ 98.7
Ba 0.210 0.607 0.544
Ba 0.684 0.899 0.630
Ti 0.594 0.732 0.898
Ge 0.051 0.023 0.999
O 0.408 0.619 0.363
O 0.454 0.855 0.788
O 0.046 0.617 0.214
O 0.761 0.846 0.926
O 0.529 0.602 0.697
O 0.620 0.860 0.102
Ba 0.909 0.647 0.879
Ba 0.282 0.852 0.937
Pb 0.271 0.764 0.263
Si 0.643 0.983 0.252
O 0.045 0.646 0.686
O 0.124 0.905 0.113
O 0.622 0.359 0.586
O 0.545 0.906 0.315
O 0.220 0.627 0.030
O 0.193 0.878 0.568
Ba 0.558 0.632 0.195
Ba 0.966 0.882 0.281
Ge 0.894 0.694 0.543
Si 0.370 0.968 0.704
O 0.700 0.616 0.019
O 0.825 0.070 0.358
O 0.375 0.612 0.871
O 0.855 0.837 0.479
O 0.733 0.629 0.563
O 0.988 0.895 0.814
Ba 0.728 0.102 0.018
Ba 0.162 0.387 0.122
Ge 0.112 0.245 0.362
Zr 0.515 0.505 0.490
O 0.927 0.130 0.873
O 0.847 0.567 0.362
O 0.483 0.053 0.660
O 0.295 0.364 0.422
O 0.031 0.126 0.163
O 0.141 0.385 0.647
Ba 0.423 0.115 0.394
Ba 0.826 0.338 0.474
Si 0.845 0.262 0.796
Ti 0.207 0.484 0.846
O 0.552 0.099 0.181
O 0.710 0.369 0.753
O 0.237 0.133 0.051
O 0.995 0.375 0.814
O 0.748 0.153 0.614
O 0.856 0.322 0.975
Ba 0.048 0.094 0.668
Ba 0.445 0.343 0.753
Zr 0.437 0.239 0.075
Pb 0.835 0.480 0.142
O 0.173 0.139 0.481
O 0.319 0.373 0.957
O 0.978 0.344 0.313
O 0.626 0.335 0.068
O 0.367 0.087 0.845
O 0.500 0.369 0.289
Energy 29.80 meV per atom.

## Every temperature

Canonical Monte Carlo (mchammer), cooling 16 boxes of 6×6×4 cells with 1728 shared sites, for about 58 kept sweeps at each temperature. Energies are from the lowest ordering in DFT, and ± is the standard error over the boxes. Vibrations are left out. The random limit has 30.28 meV per atom (its height over that ordering's fitted energy varies by ± 5.09 over refits), and an entropy of 0.3178 k per atom, from which the rest is integrated. Its error grows on cooling, and can take it below zero
| T (K) | Energy (meV/atom) | Heat capacity (k per shared site) | Entropy (k/atom) | Free energy (meV/atom) |
| --- | --- | --- | --- | --- |
| 40000 | 30.21 ± 0.01 | 0.000 ± 0.000 | 0.3178 | −1065.21 |
| 16000 | 30.10 ± 0.01 | 0.001 ± 0.000 | 0.3177 | −407.99 |
| 9000 | 29.98 ± 0.01 | 0.002 ± 0.000 | 0.3176 | −216.35 |
| 6000 | 29.81 ± 0.01 | 0.005 ± 0.000 | 0.3173 | −134.27 |
| 4000 | 29.51 ± 0.01 | 0.014 ± 0.001 | 0.3166 | −79.63 |
| 3000 | 29.09 ± 0.01 | 0.037 ± 0.001 | 0.3152 | −52.40 |
| 2400 | 28.53 ± 0.02 | 0.078 ± 0.007 | 0.3128 | −36.16 |
| 2000 | 27.65 ± 0.02 | 0.151 ± 0.010 | 0.3081 | −25.45 |
| 1700 | 26.10 ± 0.04 | 0.413 ± 0.036 | 0.2983 | −17.60 |
| 1568 | 24.73 ± 0.04 | 0.727 ± 0.038 | 0.2886 | −14.26 |
| 1508 | 23.75 ± 0.04 | 0.984 ± 0.078 | 0.2811 | −12.79 |
| 1450 | 22.52 ± 0.03 | 1.332 ± 0.114 | 0.2715 | −11.41 |
| 1387 | 20.87 ± 0.07 | 1.680 ± 0.164 | 0.2580 | −9.97 |
| 1327 | 18.75 ± 0.06 | 2.011 ± 0.117 | 0.2398 | −8.68 |
| 1266 | 16.26 ± 0.07 | 2.107 ± 0.155 | 0.2175 | −7.48 |
| 1200 | 13.49 ± 0.06 | 2.200 ± 0.237 | 0.1915 | −6.31 |
| 1146 | 11.24 ± 0.07 | 1.821 ± 0.139 | 0.1692 | −5.47 |
| 1086 | 9.16 ± 0.07 | 1.584 ± 0.152 | 0.1476 | −4.65 |
| 1050 | 8.00 ± 0.07 | 1.547 ± 0.138 | 0.1349 | −4.21 |
| 1025 | 7.32 ± 0.06 | 1.349 ± 0.124 | 0.1273 | −3.93 |
| 965 | 5.66 ± 0.04 | 1.144 ± 0.141 | 0.1080 | −3.32 |
| 900 | 4.47 ± 0.04 | 0.571 ± 0.067 | 0.0932 | −2.75 |
| 780 | 3.01 ± 0.05 | 0.529 ± 0.081 | 0.0729 | −1.89 |
| 680 | 2.16 ± 0.03 | 0.299 ± 0.037 | 0.0594 | −1.31 |
| 600 | 1.58 ± 0.03 | 0.155 ± 0.015 | 0.0488 | −0.94 |
| 520 | 1.21 ± 0.03 | 0.135 ± 0.014 | 0.0409 | −0.63 |
| 450 | 0.89 ± 0.03 | 0.101 ± 0.012 | 0.0334 | −0.40 |
| 390 | 0.73 ± 0.02 | 0.101 ± 0.018 | 0.0287 | −0.24 |
| 340 | 0.58 ± 0.02 | 0.113 ± 0.014 | 0.0241 | −0.13 |
| 300 | 0.47 ± 0.02 | 0.093 ± 0.018 | 0.0201 | −0.05 |
| 260 | 0.38 ± 0.02 | 0.087 ± 0.016 | 0.0164 | 0.01 |
| 225 | 0.31 ± 0.02 | 0.065 ± 0.008 | 0.0130 | 0.06 |
| 195 | 0.26 ± 0.02 | 0.050 ± 0.005 | 0.0104 | 0.09 |
| 170 | 0.23 ± 0.01 | 0.055 ± 0.012 | 0.0080 | 0.11 |
| 145 | 0.19 ± 0.02 | 0.055 ± 0.008 | 0.0054 | 0.12 |
| 125 | 0.14 ± 0.01 | 0.098 ± 0.035 | 0.0012 | 0.13 |
| 105 | 0.11 ± 0.02 | 0.013 ± 0.002 | −0.0018 | 0.13 |
| 90 | 0.10 ± 0.01 | 0.110 ± 0.098 | −0.0038 | 0.13 |
| 75 | 0.08 ± 0.01 | 0.173 ± 0.099 | −0.0065 | 0.12 |
| 62 | 0.06 ± 0.01 | 0.097 ± 0.093 | −0.0095 | 0.11 |
| 50 | 0.05 ± 0.01 | 0.078 ± 0.078 | −0.0116 | 0.10 |
| 40 | 0.05 ± 0.01 | 0.034 ± 0.025 | −0.0129 | 0.09 |

Order of Si/Ti/Ge/Zr/Pb in those boxes. α is the Warren–Cowley parameter of a shell, with its number of neighbours: negative where unlike neighbours are commoner than by chance. The strongest wave's share of the occupations' variance, and the correlation beyond a quarter of the box along each axis (a root mean square), are near 0 without long-range order. Both leave out the order that comes from each element's preference for kinds of site, which the next table has, so they are also 0 in a crystal that is fully ordered in that way
| T (K) | α at 4.16 Å (5.83) | α at 4.60 Å (0.167) | α at 5.89 Å (12) | α at 7.22 Å (8) | α at 8.31 Å (5.67) | Strongest wave | Far along a | Far along b | Far along c |
| --- | --- | --- | --- | --- | --- | --- | --- | --- | --- |
| 40000 | −0.001 | 0.002 | −0.001 | −0.001 | −0.001 | 0.019 | 0.01 | 0.02 | 0.01 |
| 16000 | 0.001 | −0.003 | −0.001 | −0.001 | −0.001 | 0.019 | 0.01 | 0.01 | 0.01 |
| 9000 | −0.001 | 0.004 | −0.001 | −0.002 | 0.000 | 0.019 | 0.02 | 0.02 | 0.01 |
| 6000 | 0.000 | 0.003 | −0.001 | −0.001 | 0.000 | 0.019 | 0.01 | 0.01 | 0.01 |
| 4000 | 0.000 | 0.001 | −0.001 | −0.001 | −0.001 | 0.019 | 0.01 | 0.01 | 0.01 |
| 3000 | −0.002 | 0.016 | −0.002 | 0.000 | −0.001 | 0.019 | 0.01 | 0.01 | 0.02 |
| 2400 | −0.001 | 0.019 | −0.003 | −0.001 | −0.002 | 0.019 | 0.02 | 0.02 | 0.02 |
| 2000 | −0.003 | 0.029 | −0.005 | 0.000 | −0.004 | 0.019 | 0.02 | 0.01 | 0.01 |
| 1700 | −0.006 | 0.072 | −0.009 | 0.001 | −0.008 | 0.019 | 0.01 | 0.02 | 0.01 |
| 1568 | −0.009 | 0.110 | −0.015 | 0.000 | −0.013 | 0.019 | 0.02 | 0.01 | 0.02 |
| 1508 | −0.010 | 0.144 | −0.019 | 0.000 | −0.017 | 0.019 | 0.02 | 0.01 | 0.01 |
| 1450 | −0.012 | 0.182 | −0.024 | −0.001 | −0.024 | 0.018 | 0.02 | 0.01 | 0.01 |
| 1387 | −0.016 | 0.246 | −0.031 | 0.000 | −0.031 | 0.017 | 0.01 | 0.01 | 0.01 |
| 1327 | −0.019 | 0.319 | −0.041 | 0.000 | −0.043 | 0.017 | 0.01 | 0.01 | 0.01 |
| 1266 | −0.023 | 0.409 | −0.053 | −0.001 | −0.057 | 0.015 | 0.01 | 0.01 | 0.01 |
| 1200 | −0.029 | 0.517 | −0.067 | −0.002 | −0.075 | 0.013 | 0.01 | 0.01 | 0.01 |
| 1146 | −0.033 | 0.604 | −0.079 | −0.002 | −0.090 | 0.012 | 0.01 | 0.01 | 0.01 |
| 1086 | −0.037 | 0.687 | −0.089 | −0.003 | −0.105 | 0.011 | 0.01 | 0.01 | 0.01 |
| 1050 | −0.039 | 0.728 | −0.096 | −0.003 | −0.113 | 0.010 | 0.01 | 0.01 | 0.01 |
| 1025 | −0.040 | 0.755 | −0.100 | −0.003 | −0.118 | 0.010 | 0.01 | 0.01 | 0.01 |
| 965 | −0.044 | 0.825 | −0.109 | −0.004 | −0.129 | 0.008 | 0.01 | 0.01 | 0.01 |
| 900 | −0.046 | 0.867 | −0.116 | −0.004 | −0.139 | 0.008 | 0.01 | 0.01 | 0.01 |
| 780 | −0.048 | 0.921 | −0.124 | −0.005 | −0.151 | 0.007 | 0.01 | 0.01 | 0.01 |
| 680 | −0.049 | 0.945 | −0.131 | −0.005 | −0.159 | 0.006 | 0.01 | 0.01 | 0.01 |
| 600 | −0.050 | 0.967 | −0.136 | −0.005 | −0.164 | 0.006 | 0.01 | 0.01 | 0.01 |
| 520 | −0.049 | 0.977 | −0.140 | −0.004 | −0.169 | 0.005 | 0.01 | 0.01 | 0.01 |
| 450 | −0.049 | 0.984 | −0.145 | −0.003 | −0.172 | 0.005 | 0.01 | 0.01 | 0.01 |
| 390 | −0.048 | 0.987 | −0.149 | −0.002 | −0.174 | 0.005 | 0.01 | 0.01 | 0.01 |
| 340 | −0.047 | 0.988 | −0.152 | −0.001 | −0.176 | 0.004 | 0.00 | 0.01 | 0.01 |
| 300 | −0.047 | 0.990 | −0.155 | −0.001 | −0.177 | 0.004 | 0.01 | 0.00 | 0.00 |
| 260 | −0.047 | 0.992 | −0.158 | −0.001 | −0.178 | 0.003 | 0.00 | 0.00 | 0.00 |
| 225 | −0.047 | 0.992 | −0.161 | 0.000 | −0.180 | 0.003 | 0.00 | 0.00 | 0.00 |
| 195 | −0.047 | 0.992 | −0.164 | 0.000 | −0.181 | 0.002 | 0.00 | 0.00 | 0.00 |
| 170 | −0.047 | 0.992 | −0.166 | 0.000 | −0.182 | 0.002 | 0.00 | 0.00 | 0.00 |
| 145 | −0.047 | 0.992 | −0.167 | 0.000 | −0.183 | 0.001 | 0.00 | 0.00 | 0.00 |
| 125 | −0.047 | 0.993 | −0.170 | 0.000 | −0.185 | 0.001 | 0.00 | 0.00 | 0.00 |
| 105 | −0.047 | 0.994 | −0.171 | 0.000 | −0.186 | 0.001 | 0.00 | 0.00 | 0.00 |
| 90 | −0.047 | 0.994 | −0.172 | 0.000 | −0.187 | 0.000 | 0.00 | 0.00 | 0.00 |
| 75 | −0.047 | 0.995 | −0.173 | 0.000 | −0.187 | 0.000 | 0.00 | 0.00 | 0.00 |
| 62 | −0.047 | 0.996 | −0.174 | 0.000 | −0.188 | 0.000 | 0.00 | 0.00 | 0.00 |
| 50 | −0.047 | 0.997 | −0.174 | 0.000 | −0.188 | 0.000 | 0.00 | 0.00 | 0.00 |
| 40 | −0.047 | 0.997 | −0.174 | 0.000 | −0.188 | 0.000 | 0.00 | 0.00 | 0.00 |

The three sizes side by side, as 4×2×2 / 4×4×4 / 6×6×4 cells, with about 2667 / 243 / 58 kept sweeps at each temperature. A larger box whose energy stays above a smaller one's may have fallen out of equilibrium, and its entropy is then too high
| T (K) | Energy (meV/atom) | Heat capacity (k per shared site) | Strongest wave of Si/Ti/Ge/Zr/Pb |
| --- | --- | --- | --- |
| 40000 | 30.19 / 30.21 / 30.21 | 0.00 / 0.00 / 0.00 | 0.14 / 0.04 / 0.02 |
| 16000 | 30.11 / 30.09 / 30.10 | 0.00 / 0.00 / 0.00 | 0.15 / 0.04 / 0.02 |
| 9000 | 29.97 / 29.96 / 29.98 | 0.00 / 0.00 / 0.00 | 0.15 / 0.04 / 0.02 |
| 6000 | 29.78 / 29.79 / 29.81 | 0.01 / 0.01 / 0.00 | 0.14 / 0.04 / 0.02 |
| 4000 | 29.46 / 29.48 / 29.51 | 0.02 / 0.02 / 0.01 | 0.15 / 0.04 / 0.02 |
| 3000 | 29.07 / 29.08 / 29.09 | 0.04 / 0.04 / 0.04 | 0.14 / 0.04 / 0.02 |
| 2400 | 28.49 / 28.48 / 28.53 | 0.08 / 0.08 / 0.08 | 0.14 / 0.04 / 0.02 |
| 2000 | 27.57 / 27.66 / 27.65 | 0.19 / 0.18 / 0.15 | 0.14 / 0.04 / 0.02 |
| 1700 | 26.02 / 26.08 / 26.10 | 0.47 / 0.43 / 0.41 | 0.14 / 0.04 / 0.02 |
| 1568 | 24.59 / 24.65 / 24.73 | 0.82 / 0.77 / 0.73 | 0.14 / 0.04 / 0.02 |
| 1508 | 23.53 / 23.73 / 23.75 | 1.10 / 1.06 / 0.98 | 0.13 / 0.04 / 0.02 |
| 1450 | 22.20 / 22.52 / 22.52 | 1.49 / 1.33 / 1.33 | 0.13 / 0.04 / 0.02 |
| 1387 | 20.54 / 20.75 / 20.87 | 1.76 / 1.87 / 1.68 | 0.12 / 0.04 / 0.02 |
| 1327 | 18.23 / 18.58 / 18.75 | 2.24 / 2.44 / 2.01 | 0.12 / 0.03 / 0.02 |
| 1266 | 15.71 / 16.20 / 16.26 | 2.60 / 2.35 / 2.11 | 0.10 / 0.03 / 0.02 |
| 1200 | 13.00 / 13.45 / 13.49 | 2.31 / 2.40 / 2.20 | 0.09 / 0.03 / 0.01 |
| 1146 | 10.75 / 11.26 / 11.24 | 2.37 / 2.22 / 1.82 | 0.08 / 0.03 / 0.01 |
| 1086 | 8.57 / 9.12 / 9.16 | 1.99 / 1.80 / 1.58 | 0.07 / 0.02 / 0.01 |
| 1050 | 7.39 / 7.99 / 8.00 | 1.77 / 1.53 / 1.55 | 0.06 / 0.02 / 0.01 |
| 1025 | 6.55 / 7.18 / 7.32 | 1.43 / 1.60 / 1.35 | 0.06 / 0.02 / 0.01 |
| 965 | 5.18 / 5.67 / 5.66 | 1.32 / 1.56 / 1.14 | 0.05 / 0.02 / 0.01 |
| 900 | 3.90 / 4.36 / 4.47 | 0.99 / 1.02 / 0.57 | 0.05 / 0.02 / 0.01 |
| 780 | 2.18 / 2.51 / 3.01 | 0.65 / 0.50 / 0.53 | 0.04 / 0.01 / 0.01 |
| 680 | 1.29 / 1.65 / 2.16 | 0.33 / 0.33 / 0.30 | 0.03 / 0.01 / 0.01 |
| 600 | 0.96 / 1.21 / 1.58 | 0.23 / 0.16 / 0.16 | 0.03 / 0.01 / 0.01 |
| 520 | 0.69 / 0.84 / 1.21 | 0.18 / 0.13 / 0.13 | 0.03 / 0.01 / 0.01 |
| 450 | 0.53 / 0.59 / 0.89 | 0.12 / 0.10 / 0.10 | 0.02 / 0.01 / 0.00 |
| 390 | 0.42 / 0.48 / 0.73 | 0.10 / 0.09 / 0.10 | 0.02 / 0.01 / 0.00 |
| 340 | 0.34 / 0.38 / 0.58 | 0.09 / 0.08 / 0.11 | 0.02 / 0.01 / 0.00 |
| 300 | 0.28 / 0.30 / 0.47 | 0.08 / 0.08 / 0.09 | 0.02 / 0.01 / 0.00 |
| 260 | 0.21 / 0.24 / 0.38 | 0.08 / 0.07 / 0.09 | 0.01 / 0.01 / 0.00 |
| 225 | 0.17 / 0.19 / 0.31 | 0.08 / 0.08 / 0.07 | 0.01 / 0.00 / 0.00 |
| 195 | 0.12 / 0.14 / 0.26 | 0.08 / 0.08 / 0.05 | 0.01 / 0.00 / 0.00 |
| 170 | 0.09 / 0.10 / 0.23 | 0.08 / 0.05 / 0.06 | 0.01 / 0.00 / 0.00 |
| 145 | 0.06 / 0.07 / 0.19 | 0.08 / 0.07 / 0.05 | 0.00 / 0.00 / 0.00 |
| 125 | 0.03 / 0.05 / 0.14 | 0.06 / 0.06 / 0.10 | 0.00 / 0.00 / 0.00 |
| 105 | 0.02 / 0.03 / 0.11 | 0.05 / 0.03 / 0.01 | 0.00 / 0.00 / 0.00 |
| 90 | 0.00 / 0.02 / 0.10 | 0.01 / 0.02 / 0.11 | 0.00 / 0.00 / 0.00 |
| 75 | 0.00 / 0.01 / 0.08 | 0.01 / 0.02 / 0.17 | 0.00 / 0.00 / 0.00 |
| 62 | 0.00 / 0.01 / 0.06 | 0.00 / 0.01 / 0.10 | 0.00 / 0.00 / 0.00 |
| 50 | 0.00 / 0.00 / 0.05 | 0.00 / 0.01 / 0.08 | 0.00 / 0.00 / 0.00 |
| 40 | 0.00 / 0.00 / 0.05 | 0.00 / 0.00 / 0.03 | 0.00 / 0.00 / 0.00 |
